# The filling of voids for F1-1: SrLi2ThO4

Its self-consistent runs, the preliminary ones and those for corrections included. Energies and band edges depend on the cutoff and k-points, and different programs and functionals share no zero
| Program | Functional | Cutoff (eV) | Cell | Å³/atom | k-points | Energy (eV) | Pressure (GPa) | Largest force (eV/Å) |
| --- | --- | --- | --- | --- | --- | --- | --- | --- |
| VASP | r2scan+rvv10 (spin) | 500 | Li4Sr2Th2O8 | 12.860 | 19 | −297.19297 |  | 0.0260 |
| VASP | r2scan+rvv10 | 600 | Li4Sr2Th2O8 | 12.869 | 14 | −297.20489 | −0.003 | 0.0120 |
| VASP | r2scan+rvv10 (spin) | 500 | Li4Sr2Th2O8H2 | 11.809 | 14 | −303.12968 |  | 0.4147 |
| VASP | r2scan+rvv10 | 600 | Li4Sr2Th2O8H2 | 11.879 | 14 | −303.20138 | −0.021 | 0.0382 |
| VASP | r2scan+rvv10 (spin) | 500 | Li4Sr2Th2O8H2 | 11.968 | 14 | −302.60527 |  | 1.1366 |
| VASP | r2scan+rvv10 | 600 | Li4Sr2Th2O8H2 | 11.966 | 14 | −302.80224 | 0.025 | 0.0144 |
| VASP | r2scan+rvv10 (spin) | 500 | Li4Sr2Th2O8H2 | 11.879 | 14 | −303.17312 |  | 0.0792 |
| VASP | r2scan+rvv10 | 600 | Li4Sr2Th2O8H2 | 11.876 | 14 | −303.20149 | 0.001 | 0.0153 |
| VASP | r2scan+rvv10 | 600 | Li4Sr2Th2O8H2 | 11.876 | 50 | −303.20149 | −0.002 | 0.0154 |
| VASP | r2scan+rvv10 (spin) | 500 | Li2O1 | 7.961 | 16 | −19.90133 |  | 0.0000 |
| VASP | r2scan+rvv10 | 600 | Li2O1 | 7.968 | 10 | −19.90801 | 0.002 | 0.0000 |
| VASP | r2scan+rvv10 | 600 | Li2O1 | 7.968 | 35 | −19.90823 | 0.003 | 0.0000 |
| VASP | r2scan+rvv10 (spin) | 500 | Sr1O1 | 17.213 | 10 | −31.40362 |  | 0.0000 |
| VASP | r2scan+rvv10 | 600 | Sr1O1 | 16.991 | 10 | −31.40399 | 0.029 | 0.0000 |
| VASP | r2scan+rvv10 | 600 | Sr1O1 | 16.991 | 29 | −31.40436 | 0.030 | 0.0000 |
| VASP | r2scan+rvv10 (spin) | 500 | Th1O2 | 14.642 | 10 | −97.56986 |  | 0.0000 |
| VASP | r2scan+rvv10 | 600 | Th1O2 | 14.566 | 8 | −97.57000 | 0.072 | 0.0000 |
| VASP | r2scan+rvv10 | 600 | Th1O2 | 14.566 | 22 | −97.57022 | 0.070 | 0.0000 |
| VASP | r2scan+rvv10 (spin) | 500 | Li8H8O8 | 7.588 | 9 | −145.86341 |  | 0.0946 |
| VASP | r2scan+rvv10 | 600 | Li8H8O8 | 7.556 | 7 | −145.95356 | −0.006 | 0.0033 |
| VASP | r2scan+rvv10 | 600 | Li8H8O8 | 7.556 | 20 | −145.95392 | −0.167 | 0.0033 |
| VASP | r2scan+rvv10 (spin) | 500 | Sr1Li1H3 | 11.017 | 10 | −36.98047 |  | 0.0000 |
| VASP | r2scan+rvv10 | 600 | Sr1Li1H3 | 10.836 | 8 | −37.00387 | −0.001 | 0.0000 |
| VASP | r2scan+rvv10 | 600 | Sr1Li1H3 | 10.836 | 28 | −37.00056 | −0.076 | 0.0000 |
| VASP | r2scan+rvv10 | 600 | Li4Sr2Th2O8H2 | 11.876 | 26 | −303.20153 | 0.020 | 0.0155 |
